# Excerpts of the magnetic runs: FeCuNiO3 (part 3 of 3)

These runs are our DFT code's, and start from VASP's structure. Unless another functional is named they are based on r²SCAN, with a Hubbard U where the polymorph has one.

The nominal charges in FeCuNiO3 are Fe +2, Cu +2, Ni +2 and O -2.

Our DFT code, HSE06, polymorph S252, the lowest order, run in supercell 100/010/001
Crystal: 48 atoms, lattice volume = 515.573 Å³
Magnetization: 0.0000 μB (284.0000 up, 284.0000 down)
Absolute magnetization: 53.1492 μB (∫|ρ↑−ρ↓|, with the PAW one-centre terms)
E sigma→0 (E₀):  -149143.131611 eV

Our DFT code, HSE06, polymorph S252, a rival (uududuuduudddduu in 100/010/001), run in supercell 100/010/001
Crystal: 48 atoms, lattice volume = 515.573 Å³
Magnetization: 10.0000 μB (289.0000 up, 279.0000 down)
Absolute magnetization: 52.4646 μB (∫|ρ↑−ρ↓|, with the PAW one-centre terms)
E sigma→0 (E₀):  -149143.108296 eV

That rival above the lowest order, polymorph S252. It is the closest among the orders that fit one supercell with the lowest, kept their moments before the hybrid and differ from it in the fitted pairs' alignments. The hybrid's difference is rounded to a hundredth of a meV
functional  meV a primitive cell
r²SCAN+U    17.795
HSE06       23.320

Classical Monte Carlo on the fitted couplings, without anisotropy, polymorph S252. Those that aren't determined keep the damped fit's own values. The order parameter m is the root of the spins' share in their strongest wavevector, and the other columns are the largest cell's. χ is from the net moment's mean square with nothing subtracted, so in a cell with a net moment it grows with the cell
T (K)  m, 1024 spins  m, 2304 spins  m, 5120 spins  C (k_B a spin)  χ (μB/T a spin)  net moment / saturation  wavevector
38.3   0.769          0.783          0.786          1.10            0.0229           0.009                    0 0 0.5
50     0.728          0.750          0.757          0.90            0.0196           0.009                    0 0 0.5
62.8   0.675          0.712          0.720          0.84            0.018            0.010                    0 0 0.5
77.7   0.594          0.666          0.669          0.95            0.0138           0.010                    0 0 0.5
103    0.531          0.562          0.569          0.99            0.0128           0.011                    0 0 0.5
137    0.389          0.350          0.343          1.29            0.0121           0.012                    0 0 0.5
169    0.236          0.176          0.128          0.57            0.00989          0.012                    0.062 0 0
224    0.209          0.148          0.104          0.26            0.00785          0.013                    0.062 0 0
298    0.205          0.142          0.098          0.14            0.00587          0.013                    0 0.1 0.5

Peaks in that Monte Carlo, polymorph S252
spins  peak of m's variance (K)  maximum of smoothed C (K)  its height (k_B a spin)
1024   91.09                     137                        1.29
2304   119.13                    137                        1.55
5120   121.51                    147                        1.44
peak of m's variance for 8 sets of couplings drawn from the fit's errors, each cooled through half as many temperatures, 1024 spins (K): 105.33, 96.2, 79.98, 100.79, 85.17, 16.76, 99.88, 92.37
their standard deviation (K): 28.65
m at the lowest temperature (2 K), from the smallest cell to the largest: 0.877, 0.876, 0.876
the largest cell's strongest wavevector at the 42 temperatures below the peak: 0 0 0.5 at 42
its highest m there: 0.876

The lowest order after its own relaxation in r²SCAN+U+D4, polymorph S252
state         atoms  volume (Å³ an atom)  space group  E (eV)         gap (eV)  moments (μB)
lowest order  48     10.714               P1           -149320.44088  2.281     O |m| 0.04 to 0.27 Fe +3.94,+4.05,-3.93,+4.05,-3.94,-4.06,+3.93,-4.06 Ni +1.69,+1.71,-1.69,-1.71,-1.69,-1.71,+1.69,+1.71 Cu +0.01,-0.00,+0.00,-0.01,-0.01,+0.00,-0.00,+0.01


Our DFT code, the lowest of the runs with spin–orbit coupling, polymorph S252. Fully relativistic potentials give this energy a zero of its own.
Magnetization: |M| = 0.0002 μB,  M = (+0.0002, +0.0000, +0.0000) μB
E sigma→0 (E₀):  -149278.084093 eV
--- Hubbard shell moments (per corrected site; Tr N in electrons; μ in μ_B) ---
  shell 0 (Fe): Tr N=5.7372  μ_S=(-0.0577, +0.6903, +4.1565)  μ_L=(-0.0002, +0.0030, +0.0143)  μ=(-0.0579, +0.6933, +4.1708)
  shell 1 (Fe): Tr N=5.7100  μ_S=(-0.0581, +0.6951, +4.1858)  μ_L=(-0.0001, +0.0020, +0.0129)  μ=(-0.0582, +0.6971, +4.1987)
  shell 2 (Fe): Tr N=5.7439  μ_S=(+0.0577, -0.6893, -4.1509)  μ_L=(+0.0006, -0.0031, -0.0143)  μ=(+0.0583, -0.6924, -4.1652)
  shell 3 (Fe): Tr N=5.7094  μ_S=(-0.0581, +0.6951, +4.1860)  μ_L=(-0.0002, +0.0019, +0.0129)  μ=(-0.0583, +0.6970, +4.1989)
  shell 4 (Fe): Tr N=5.7372  μ_S=(+0.0577, -0.6903, -4.1565)  μ_L=(+0.0002, -0.0030, -0.0143)  μ=(+0.0579, -0.6933, -4.1708)
  (the other shells' lines are left out)



Our DFT code, high-frequency dielectric response in HSE06, polymorph S252
The run left the spins that it started with, so it sets no share of exact exchange, and the final method is HSE06+D4.

On the structure relaxed in HSE06+D4, polymorph S252 (48 atoms, P1, 10.538 Å³ an atom). The gaps are between the points of a coarse k-mesh, and so are upper limits
method and order          E (eV)         gap (eV)  net moment (μB)  moments (μB)
HSE06+D4, lowest order    -149157.0191   1.293     0.0              O |m| 0.04 to 0.28 Fe +3.92,+4.03,-3.90,+4.03,-3.92,-4.04,+3.92,-4.05 Ni +1.66,+1.68,-1.66,-1.68,-1.66,-1.68,+1.66,+1.68 Cu +0.02,-0.01,+0.01,-0.01,-0.01,+0.01,-0.01,+0.01
HSE06+D4, parallel spins  -149156.13853  1.138     56.0             O |m| 0.25 to 0.29 Fe +3.94,+4.03,+3.93,+4.03,+3.94,+4.04,+3.94,+4.05 Ni +1.70,+1.72,+1.70,+1.72,+1.70,+1.72,+1.70,+1.72 Cu +0.07,+0.05,+0.07,+0.06,+0.06,+0.05,+0.05,+0.06

The lowest order's own cell after that relaxation, and its moments over 0.3 μB, polymorph S252
a =   3.0079  -0.0003   0.0000  (Å; length 3.008)
b =  -0.0020   5.2379   0.0053  (Å; length 5.238)
c =  -1.4659  -1.5360  32.1026  (Å; length 32.173)
element  fractional position   moment (μB)
Fe       0.1576 0.8853 0.6739  +3.92
Fe       0.3241 0.5187 0.9980  +4.03
Fe       0.7511 0.0895 0.8295  -3.90
Fe       0.8308 0.0189 0.9979  +4.03
Fe       0.4122 0.9053 0.1717  -3.92
Fe       0.0728 0.4974 0.5005  -4.04
Fe       0.9877 0.1095 0.3271  +3.92
Fe       0.5728 0.9974 0.5005  -4.04
Ni       0.2273 0.5908 0.8279  +1.66
Ni       0.6943 0.7357 0.7517  +1.68
Ni       0.6583 0.3835 0.6756  -1.66
Ni       0.1961 0.2397 0.7513  -1.68
Ni       0.4868 0.6116 0.3254  -1.66
Ni       0.9499 0.7551 0.2496  -1.68
Ni       0.9128 0.4032 0.1734  +1.66
Ni       0.4497 0.2598 0.2492  +1.68

Starting structure, polymorph S313 (state S314), as r²SCAN+rVV10 relaxed it
atoms  volume (Å³ an atom)
24     10.488

Our DFT code, linear response in r²SCAN+U, polymorph S313, in a first state, with U in = Cu 4.0 eV, Fe 4.0 eV, Ni 4.0 eV, cell repeated 2×2×1
Crystal: 96 atoms, lattice volume = 1006.855 Å³
Fe (atom 12 and its equivalents): n₀ = 5.7375, χ₀ = -0.1961 eV⁻¹, χ = -0.1086 eV⁻¹, U = 4.097 eV
Fe (atom 13 and its equivalents): n₀ = 5.7258, χ₀ = -0.1798 eV⁻¹, χ = -0.1042 eV⁻¹, U = 4.030 eV
Fe (atom 14 and its equivalents): n₀ = 5.7499, χ₀ = -0.2008 eV⁻¹, χ = -0.1101 eV⁻¹, U = 4.089 eV
Fe (atom 15 and its equivalents): n₀ = 5.7250, χ₀ = -0.1807 eV⁻¹, χ = -0.1044 eV⁻¹, U = 4.039 eV
Ni (atom 16 and its equivalents): n₀ = 8.2439, χ₀ = -0.0700 eV⁻¹, χ = -0.0527 eV⁻¹, U = 4.678 eV
Ni (atom 17 and its equivalents): n₀ = 8.2404, χ₀ = -0.0677 eV⁻¹, χ = -0.0516 eV⁻¹, U = 4.613 eV
Ni (atom 18 and its equivalents): n₀ = 8.2417, χ₀ = -0.0670 eV⁻¹, χ = -0.0511 eV⁻¹, U = 4.625 eV
Ni (atom 19 and its equivalents): n₀ = 8.2316, χ₀ = -0.0635 eV⁻¹, χ = -0.0496 eV⁻¹, U = 4.410 eV
Cu (atom 20 and its equivalents): n₀ = 9.7265, χ₀ = -0.0762 eV⁻¹, χ = -0.0461 eV⁻¹, U = 8.515 eV
Cu (atom 21 and its equivalents): n₀ = 9.7255, χ₀ = -0.0765 eV⁻¹, χ = -0.0462 eV⁻¹, U = 8.511 eV
Cu (atom 22 and its equivalents): n₀ = 9.7180, χ₀ = -0.0791 eV⁻¹, χ = -0.0473 eV⁻¹, U = 8.440 eV
Cu (atom 23 and its equivalents): n₀ = 9.7183, χ₀ = -0.0791 eV⁻¹, χ = -0.0473 eV⁻¹, U = 8.439 eV

Our DFT code, linear response in r²SCAN+U, polymorph S313, in the lowest state of an earlier search, with U in = Cu 8.48 eV, Fe 4.06 eV, Ni 4.58 eV, cell repeated 2×2×1
Crystal: 96 atoms, lattice volume = 1006.855 Å³
Fe (atom 12 and its equivalents): n₀ = 5.7277, χ₀ = -0.1847 eV⁻¹, χ = -0.1062 eV⁻¹, U = 3.992 eV
Fe (atom 13 and its equivalents): n₀ = 5.7152, χ₀ = -0.1698 eV⁻¹, χ = -0.1018 eV⁻¹, U = 3.926 eV
Fe (atom 14 and its equivalents): n₀ = 5.7399, χ₀ = -0.1893 eV⁻¹, χ = -0.1078 eV⁻¹, U = 3.989 eV
Fe (atom 15 and its equivalents): n₀ = 5.7144, χ₀ = -0.1704 eV⁻¹, χ = -0.1020 eV⁻¹, U = 3.932 eV
Ni (atom 16 and its equivalents): n₀ = 8.2318, χ₀ = -0.0641 eV⁻¹, χ = -0.0495 eV⁻¹, U = 4.615 eV
Ni (atom 17 and its equivalents): n₀ = 8.2296, χ₀ = -0.0628 eV⁻¹, χ = -0.0488 eV⁻¹, U = 4.562 eV
Ni (atom 18 and its equivalents): n₀ = 8.2297, χ₀ = -0.0614 eV⁻¹, χ = -0.0480 eV⁻¹, U = 4.563 eV
Ni (atom 19 and its equivalents): n₀ = 8.2200, χ₀ = -0.0589 eV⁻¹, χ = -0.0468 eV⁻¹, U = 4.370 eV
Cu (atom 20 and its equivalents): n₀ = 9.8021, χ₀ = -0.0453 eV⁻¹, χ = -0.0313 eV⁻¹, U = 9.864 eV
Cu (atom 21 and its equivalents): n₀ = 9.8013, χ₀ = -0.0455 eV⁻¹, χ = -0.0314 eV⁻¹, U = 9.855 eV
Cu (atom 22 and its equivalents): n₀ = 9.7954, χ₀ = -0.0472 eV⁻¹, χ = -0.0323 eV⁻¹, U = 9.772 eV
Cu (atom 23 and its equivalents): n₀ = 9.7957, χ₀ = -0.0472 eV⁻¹, χ = -0.0322 eV⁻¹, U = 9.770 eV

Our DFT code, linear response in r²SCAN+U, polymorph S313, in the lowest state of the search below, with U in = Cu 9.82 eV, Fe 3.96 eV, Ni 4.53 eV, cell repeated 2×2×1
Crystal: 96 atoms, lattice volume = 1006.855 Å³
Fe (atom 12 and its equivalents): n₀ = 5.7294, χ₀ = -0.1841 eV⁻¹, χ = -0.1062 eV⁻¹, U = 3.981 eV
Fe (atom 13 and its equivalents): n₀ = 5.7164, χ₀ = -0.1692 eV⁻¹, χ = -0.1017 eV⁻¹, U = 3.914 eV
Fe (atom 14 and its equivalents): n₀ = 5.7417, χ₀ = -0.1888 eV⁻¹, χ = -0.1077 eV⁻¹, U = 3.979 eV
Fe (atom 15 and its equivalents): n₀ = 5.7156, χ₀ = -0.1697 eV⁻¹, χ = -0.1019 eV⁻¹, U = 3.919 eV
Ni (atom 16 and its equivalents): n₀ = 8.2323, χ₀ = -0.0644 eV⁻¹, χ = -0.0496 eV⁻¹, U = 4.621 eV
Ni (atom 17 and its equivalents): n₀ = 8.2305, χ₀ = -0.0633 eV⁻¹, χ = -0.0491 eV⁻¹, U = 4.569 eV
Ni (atom 18 and its equivalents): n₀ = 8.2303, χ₀ = -0.0617 eV⁻¹, χ = -0.0481 eV⁻¹, U = 4.568 eV
Ni (atom 19 and its equivalents): n₀ = 8.2209, χ₀ = -0.0592 eV⁻¹, χ = -0.0470 eV⁻¹, U = 4.373 eV
Cu (atom 20 and its equivalents): n₀ = 9.8204, χ₀ = -0.0389 eV⁻¹, χ = -0.0277 eV⁻¹, U = 10.358 eV
Cu (atom 21 and its equivalents): n₀ = 9.8196, χ₀ = -0.0390 eV⁻¹, χ = -0.0277 eV⁻¹, U = 10.347 eV
Cu (atom 22 and its equivalents): n₀ = 9.8142, χ₀ = -0.0405 eV⁻¹, χ = -0.0286 eV⁻¹, U = 10.258 eV
Cu (atom 23 and its equivalents): n₀ = 9.8145, χ₀ = -0.0404 eV⁻¹, χ = -0.0285 eV⁻¹, U = 10.257 eV



Occupation-matrix control in r²SCAN+U, polymorph S313, Fe with 6 electrons: 9 of 9 starts converged (the shell has 5 high-spin fillings), and the lowest 9 are listed
start                         above lowest (eV an ion)  gap (eV)  moments (μB)
↑ z2 xz yz x2-y2 xy, ↓ x2-y2  0.0000                    1.95      O |m| 0.22 to 0.27 Fe |m| 3.95 to 4.05 Ni |m| 1.72 to 1.75 Cu |m| 0.03 to 0.03
↑ z2 xz yz x2-y2 xy, ↓ z2     0.0000                    1.95      O |m| 0.22 to 0.27 Fe |m| 3.95 to 4.05 Ni |m| 1.72 to 1.75 Cu |m| 0.03 to 0.03
↑ z2 xz yz x2-y2 xy, ↓ xz     0.7240                    0.00      O |m| 0.02 to 0.26 Fe |m| 2.94 to 3.95 Ni |m| 1.70 to 1.74 Cu |m| 0.00 to 0.03
↑ z2 xz yz x2-y2 xy, ↓ yz     0.7240                    0.00      O |m| 0.02 to 0.26 Fe |m| 2.94 to 3.95 Ni |m| 1.70 to 1.74 Cu |m| 0.00 to 0.03
↑ z2 xz yz x2-y2 xy, ↓ xy     0.7426                    0.00      O |m| 0.01 to 0.26 Fe |m| 2.95 to 3.95 Ni |m| 1.71 to 1.74 Cu |m| 0.00 to 0.03
↑ xz yz xy, ↓ xz yz xy        1.3410                    1.88      O |m| 0.06 to 0.18 Fe |m| 0.94 to 1.02 Ni |m| 1.71 to 1.73 Cu |m| 0.00 to 0.00
↑ xz yz x2-y2, ↓ xz yz x2-y2  1.3468                    1.58      O |m| 0.06 to 0.16 Fe |m| 0.94 to 1.02 Ni |m| 1.71 to 1.73 Cu |m| 0.00 to 0.00
↑ xz yz x2-y2 xy, ↓ xz xy     1.5550                    1.35      O |m| 0.02 to 0.14 Fe |m| 0.96 to 1.03 Ni |m| 1.71 to 1.74 Cu |m| 0.00 to 0.01
↑ xz yz x2-y2 xy, ↓ xz yz     1.6325                    0.82      O |m| 0.01 to 0.14 Fe |m| 0.97 to 1.07 Ni |m| 1.70 to 1.73 Cu |m| 0.00 to 0.01

Occupation-matrix control in r²SCAN+U, polymorph S313, Ni with 8 electrons: 12 of 12 starts converged (the shell has 10 high-spin fillings), and the lowest 10 are listed
start                               above lowest (eV an ion)  gap (eV)  moments (μB)
↑ z2 xz yz x2-y2 xy, ↓ xz yz xy     0.0000                    1.95      O |m| 0.22 to 0.27 Fe |m| 3.95 to 4.05 Ni |m| 1.72 to 1.75 Cu |m| 0.03 to 0.03
↑ z2 xz yz x2-y2 xy, ↓ z2 xz yz     0.0000                    1.95      O |m| 0.22 to 0.27 Fe |m| 3.95 to 4.05 Ni |m| 1.72 to 1.75 Cu |m| 0.03 to 0.03
↑ z2 xz yz x2-y2 xy, ↓ z2 yz x2-y2  0.0000                    1.95      O |m| 0.22 to 0.27 Fe |m| 3.95 to 4.05 Ni |m| 1.72 to 1.75 Cu |m| 0.03 to 0.03
↑ z2 xz yz x2-y2 xy, ↓ z2 x2-y2 xy  0.0000                    1.95      O |m| 0.22 to 0.27 Fe |m| 3.95 to 4.05 Ni |m| 1.72 to 1.75 Cu |m| 0.03 to 0.03
↑ z2 xz yz xy, ↓ z2 xz yz xy        0.2119                    1.88      O |m| 0.01 to 0.27 Fe |m| 3.94 to 4.05 Ni |m| 0.01 to 1.75 Cu |m| 0.02 to 0.03
↑ xz yz x2-y2 xy, ↓ xz yz x2-y2 xy  0.4506                    1.75      O |m| 0.07 to 0.27 Fe |m| 3.95 to 4.05 Ni |m| 0.00 to 1.75 Cu |m| 0.02 to 0.03
↑ z2 xz yz x2-y2 xy, ↓ xz yz x2-y2  0.9676                    1.05      O |m| 0.15 to 0.27 Fe |m| 3.93 to 4.05 Ni |m| 1.75 to 1.79 Cu |m| 0.03 to 0.03
↑ z2 xz yz x2-y2 xy, ↓ xz x2-y2 xy  0.9802                    1.31      O |m| 0.17 to 0.27 Fe |m| 3.93 to 4.05 Ni |m| 1.75 to 1.79 Cu |m| 0.03 to 0.03
↑ z2 xz yz x2-y2 xy, ↓ yz x2-y2 xy  0.9802                    1.31      O |m| 0.17 to 0.27 Fe |m| 3.93 to 4.05 Ni |m| 1.75 to 1.79 Cu |m| 0.03 to 0.03
↑ z2 xz yz x2-y2 xy, ↓ z2 xz xy     0.9802                    1.31      O |m| 0.17 to 0.27 Fe |m| 3.93 to 4.05 Ni |m| 1.75 to 1.79 Cu |m| 0.03 to 0.03

Occupation-matrix control in r²SCAN+U, polymorph S313, Cu with 10 electrons: 1 of 1 starts converged (the shell has 1 high-spin filling), and the lowest 1 are listed
start                                     above lowest (eV an ion)  gap (eV)  moments (μB)
↑ z2 xz yz x2-y2 xy, ↓ z2 xz yz x2-y2 xy  0.0000                    1.95      O |m| 0.22 to 0.27 Fe |m| 3.95 to 4.05 Ni |m| 1.72 to 1.75 Cu |m| 0.03 to 0.03

U-ramping in r²SCAN+U, polymorph S313
share of U  E (eV)        gap (eV)
0           -74669.06327  0.373
0.1         -74667.52947  0.514
0.2         -74666.06239  0.66
0.4         -74663.31212  0.99
0.6         -74660.78308  1.35
0.8         -74658.4496   1.663
1           -74656.28949  1.951

The routes to the ground state at that U, polymorph S313. Each is named for its start, which the run is free to leave. The fillings tried have the nominal charge's count of electrons, or one within an electron of it. Where none of them beat the state that the search began with, an element's lowest filling is that state's
route                          E (eV)        gap (eV)  moments (μB)
lowest of all                  -74656.58059  2.126     O |m| 0.03 to 0.26 Fe +3.94,-4.04,+3.93,-4.05 Ni -1.69,+1.71,-1.69,-1.71 Cu -0.00,-0.00,-0.01,-0.01
each element's lowest filling  -74656.28949  1.951     O |m| 0.22 to 0.27 Fe +3.97,+4.04,+3.95,+4.05 Ni +1.72,+1.74,+1.72,+1.75 Cu +0.03,+0.03,+0.03,+0.03
Our code's search              -74656.58059  2.126     O |m| 0.03 to 0.26 Fe +3.94,-4.04,+3.93,-4.05 Ni -1.69,+1.71,-1.69,-1.71 Cu -0.00,-0.00,-0.01,-0.01
U-ramping                      -74656.28949  1.951     O |m| 0.22 to 0.27 Fe +3.97,+4.04,+3.95,+4.05 Ni +1.72,+1.74,+1.72,+1.75 Cu +0.03,+0.03,+0.03,+0.03

Unlike fillings after relaxation of the cell and atoms in r²SCAN+U+D4, polymorph S313. The spin orders are calculated on filling 1
state      atoms  volume (Å³ an atom)  space group  E (eV)        gap (eV)  moments (μB)
filling 1  24     10.864               Pm           -74659.52805  2.091     O |m| 0.21 to 0.27 Fe +3.97,+4.06,+3.96,+4.06 Ni +1.72,+1.74,+1.73,+1.76 Cu +0.02,+0.02,+0.02,+0.02
filling 2  24     10.857               Pm           -74658.64135  2.022     O |m| 0.09 to 0.27 Fe +3.95,+4.06,+3.96,+4.06 Ni +1.72,+1.73,+0.04,+1.76 Cu +0.02,+0.02,+0.02,+0.02

The same in HSE06+D4, polymorph S313
state      E (eV)        gap (eV)  moments (μB)
filling 1  -74577.67751  1.905     O |m| 0.25 to 0.31 Fe +3.96,+4.05,+3.95,+4.05 Ni +1.70,+1.73,+1.71,+1.73 Cu +0.04,+0.04,+0.05,+0.05
filling 2  -74577.02947  1.926     O |m| 0.10 to 0.31 Fe +3.94,+4.05,+3.96,+4.05 Ni +1.70,+1.71,+0.04,+1.73 Cu +0.04,+0.04,+0.05,+0.04

The primitive cell to which the supercells and wavevectors below refer, and its spins, polymorph S313
a =  -0.0001  -3.0141   0.0003  (Å; length 3.014)
b =  -5.2161  -0.0002   0.0005  (Å; length 5.216)
c =   1.7469   0.0016 -16.5853  (Å; length 16.677)
element  fractional position   moment (μB)
Fe       0.4997 0.9859 0.3455  +3.97
Fe       0.4988 0.5325 0.0003  +4.06
Fe       0.9988 0.9199 0.6542  +3.96
Fe       0.9989 0.0332 0.0010  +4.06
Ni       0.4988 0.4166 0.6542  +1.72
Ni       0.9999 0.8645 0.4966  +1.75
Ni       0.9997 0.4840 0.3486  +1.73
Ni       0.5000 0.3731 0.4980  +1.76

Collinear spin orders in r²SCAN+U, polymorph S313: the lowest 14 of 55, each against parallel spins in its own supercell (rows of the matrix on the primitive cell)
supercell    spins             above parallel (meV a primitive cell)  gap (eV)
100/010/001  udududud          -287.735                               2.25
100/011/002  dddddudududududu  -285.784                               2.23
100/010/001  ududdudd          -277.918                               2.28
200/010/001  uuududududuuudud  -275.010                               2.33
100/010/001  uuuuudud          -274.002                               2.15
100/010/001  uduuudud          -261.536                               2.19
100/010/001  uuuddudd          -259.550                               2.25
100/010/001  uuudddud          -229.899                               2.25
100/020/001  duududududdududu  -219.425                               2.31
100/010/001  uudddudd          -219.277                               2.20
100/010/001  udduuudd          -206.108                               2.27
100/020/001  uudududdddududud  -201.678                               2.28
200/010/001  duuuuduuuddddudd  -195.965                               2.69
100/010/001  ududdddd          -192.008                               2.23

The order that is called the lowest from here on, polymorph S313
udududud in 100/010/001

Heisenberg fit, E = −Σ J s·s′ over pairs of unit spins within 7.0 Å, polymorph S313: 55 orders, rms energy 172.356 meV, rms miss of an order that is left out 11.729 meV
pair   distance (Å)  pairs a cell  J (meV)         error (meV)
Fe–Fe  3.01–3.01     8             1.426           0.552
Fe–Fe  5.22–5.41     10            0.451           0.507
Fe–Fe  5.75–5.75     1             not determined
Fe–Fe  5.97–6.03     15            -1.701          0.319
Fe–Fe  6.48–6.49     6             -0.181          0.347
Fe–Fe  6.69–6.88     6             -0.244          0.338
Fe–Fe  6.89–6.89     1             not determined
Fe–Ni  2.61–2.61     1             1.193           2.000
Fe–Ni  3.00–3.08     11            -1.784          0.676
Fe–Ni  3.95–3.99     6             -7.508          0.680
Fe–Ni  4.29–4.31     3             -15.431         0.629
Fe–Ni  5.21–5.40     16            0.692           0.605
Fe–Ni  5.74–5.85     7             0.895           0.639
Fe–Ni  6.02–6.21     9             -0.787          0.324
Fe–Ni  6.48–6.58     12            0.025           0.267
Fe–Ni  6.73–6.90     13            0.587           0.274
Ni–Ni  2.59–2.59     1             1.306           1.984
Ni–Ni  2.98–3.05     11            0.816           0.471
Ni–Ni  3.97–3.99     6             -3.744          0.682
Ni–Ni  4.25–4.27     3             -12.082         0.636
Ni–Ni  5.20–5.36     16            0.336           0.382
Ni–Ni  5.78–5.87     6             -0.498          0.649
Ni–Ni  6.02–6.03     12            -0.839          0.309
Ni–Ni  6.52–6.71     8             0.292           0.337
Ni–Ni  6.73–6.85     8             -0.471          0.330

Our DFT code, HSE06, polymorph S313, the lowest order, run in supercell 100/011/002
Crystal: 48 atoms, lattice volume = 521.491 Å³
Magnetization: 0.0000 μB (284.0000 up, 284.0000 down)
Absolute magnetization: 54.1167 μB (∫|ρ↑−ρ↓|, with the PAW one-centre terms)
E sigma→0 (E₀):  -149142.844831 eV

Our DFT code, HSE06, polymorph S313, a rival (dddddudududududu in 100/011/002), run in supercell 100/011/002
Crystal: 48 atoms, lattice volume = 521.491 Å³
Magnetization: -20.0000 μB (274.0000 up, 294.0000 down)
Absolute magnetization: 53.4940 μB (∫|ρ↑−ρ↓|, with the PAW one-centre terms)
E sigma→0 (E₀):  -149142.830811 eV

That rival above the lowest order, polymorph S313. It is the closest among the orders that fit one supercell with the lowest, kept their moments before the hybrid and differ from it in the fitted pairs' alignments. The hybrid's difference is rounded to a hundredth of a meV
functional  meV a primitive cell
r²SCAN+U    1.951
HSE06       7.010

Classical Monte Carlo on the fitted couplings, without anisotropy, polymorph S313. Those that aren't determined keep the damped fit's own values. The order parameter m is the root of the spins' share in their strongest wavevector, and the other columns are the largest cell's. χ is from the net moment's mean square with nothing subtracted, so in a cell with a net moment it grows with the cell
T (K)  m, 512 spins  m, 1152 spins  m, 2560 spins  C (k_B a spin)  χ (μB/T a spin)  net moment / saturation  wavevector
15.3   0.803         0.818          0.816          0.85            6.34             0.143                    0 0 0
20     0.731         0.785          0.785          0.81            5.28             0.149                    0 0 0
25.1   0.713         0.747          0.754          0.81            4.62             0.156                    0 0 0
33.3   0.707         0.700          0.705          0.81            3.65             0.160                    0 0 0
44.2   0.602         0.619          0.651          0.68            2.77             0.161                    0 0 0
54.6   0.575         0.597          0.593          0.90            1.99             0.151                    0 0 0
72.5   0.498         0.491          0.506          1.16            1.13             0.131                    0 0 0
89.7   0.407         0.378          0.304          1.31            0.303            0.074                    0 0 0
119    0.261         0.190          0.142          0.50            0.0271           0.024                    0.062 0 0

Peaks in that Monte Carlo, polymorph S313
spins  peak of m's variance (K)  maximum of smoothed C (K)  its height (k_B a spin)
512    51.1                      9.32                       1.16
1152   41.09                     89.7                       1.24
2560   49.94                     89.7                       1.25
peak of m's variance for 8 sets of couplings drawn from the fit's errors, each cooled through half as many temperatures, 512 spins (K): 60.74, 47.45, 77.04, 29.07, 96.6, 68.42, 42.25, 66.3
their standard deviation (K): 21.26
m at the lowest temperature (2 K), from the smallest cell to the largest: 0.876, 0.880, 0.880
the largest cell's strongest wavevector at the 29 temperatures below the peak: 0 0 0 at 29
its highest m there: 0.880

The lowest order after its own relaxation in r²SCAN+U+D4, polymorph S313
state         atoms  volume (Å³ an atom)  space group  E (eV)        gap (eV)  moments (μB)
lowest order  24     10.844               Pm           -74659.81721  2.273     O |m| 0.02 to 0.26 Fe +3.94,-4.06,+3.95,-4.05 Ni +1.71,-1.70,+1.71,-1.71 Cu -0.00,-0.00,-0.00,-0.00



Our DFT code, the lowest of the runs with spin–orbit coupling, polymorph S313. Fully relativistic potentials give this energy a zero of its own.
  R²SCAN+U gives a shell that isn't half full too little orbital moment, in an f shell by several times, so its orbital and total
  moments here are unreliable
Magnetization: |M| = 0.0003 μB,  M = (+0.0000, +0.0000, +0.0003) μB
E sigma→0 (E₀):  -74638.696091 eV
--- Hubbard shell moments (per corrected site; Tr N in electrons; μ in μ_B) ---
  shell 0 (Fe): Tr N=5.7317  μ_S=(+0.0569, +0.0143, +4.2196)  μ_L=(+0.0011, +0.0000, +0.0146)  μ=(+0.0580, +0.0144, +4.2342)
  shell 1 (Fe): Tr N=5.7051  μ_S=(-0.0573, -0.0144, -4.2466)  μ_L=(-0.0002, -0.0000, -0.0128)  μ=(-0.0575, -0.0145, -4.2594)
  shell 2 (Fe): Tr N=5.7381  μ_S=(+0.0569, +0.0143, +4.2140)  μ_L=(-0.0006, +0.0000, +0.0144)  μ=(+0.0564, +0.0144, +4.2284)
  shell 3 (Fe): Tr N=5.7058  μ_S=(-0.0573, -0.0144, -4.2460)  μ_L=(-0.0001, -0.0000, -0.0129)  μ=(-0.0574, -0.0145, -4.2588)
  shell 4 (Ni): Tr N=8.2284  μ_S=(+0.0236, +0.0059, +1.7448)  μ_L=(+0.0017, +0.0003, +0.0895)  μ=(+0.0252, +0.0062, +1.8343)
  (the other shells' lines are left out)



Our DFT code, high-frequency dielectric tensor by linear response in HSE06, polymorph S313, and the hybrid's share of exact exchange
  5.926   -0.000    0.009
 -0.000    5.819   -0.000
  0.009   -0.000    5.352
3 / trace = 3 / 17.097 = 0.175
Our DFT code warned that the k-mesh looks too coarse for this response.

On the structure relaxed in r2SCAN+EpsX+D4, polymorph S313 (24 atoms, Pm, 10.625 Å³ an atom). The gaps are between the points of a coarse k-mesh, and so are upper limits
method and order                E (eV)        gap (eV)  net moment (μB)  moments (μB)
r2SCAN+EpsX+D4, lowest order    -74655.29094  2.097     0.0              O |m| 0.01 to 0.28 Fe +3.95,-4.06,+3.94,-4.06 Ni +1.70,-1.68,+1.70,-1.70 Cu -0.01,-0.01,+0.00,+0.00
r2SCAN+EpsX+D4, parallel spins  -74654.99645  2.064     28.0             O |m| 0.24 to 0.30 Fe +3.97,+4.06,+3.96,+4.06 Ni +1.71,+1.73,+1.71,+1.74 Cu +0.05,+0.05,+0.06,+0.06
HSE06+D4, lowest order          -74578.17929  1.75      0.0              O |m| 0.01 to 0.28 Fe +3.93,-4.04,+3.92,-4.04 Ni +1.68,-1.66,+1.68,-1.68 Cu -0.01,-0.01,+0.00,+0.00

The lowest order's own cell after that relaxation, and its moments over 0.3 μB, polymorph S313
a =  -0.0001  -3.0144   0.0002  (Å; length 3.014)
b =  -5.2000  -0.0002   0.0020  (Å; length 5.200)
c =   1.7464   0.0010 -16.2692  (Å; length 16.363)
element  fractional position   moment (μB)
Fe       0.4995 0.9833 0.3435  +3.95
Fe       0.4993 0.5330 1.0000  -4.06
Fe       0.9988 0.9202 0.6575  +3.94
Fe       0.9993 0.0339 0.0008  -4.06
Ni       0.4991 0.4152 0.6539  +1.70
Ni       0.9996 0.8666 0.4973  -1.68
Ni       0.9995 0.4837 0.3472  +1.70
Ni       0.4996 0.3724 0.4987  -1.70
